# A search for hops corrected by DFT for F1-1: Y3Ga5B8O24

Its self-consistent runs
| Program | Functional | Cutoff (eV) | Cell | Å³/atom | k-points | Energy (eV) | Pressure (GPa) | Largest force (eV/Å) |
| --- | --- | --- | --- | --- | --- | --- | --- | --- |
| VASP | r2scan+rvv10 (charge -3) | 600 | Y5Ga10B16O48 | 9.812 | 1 | −797.08333 | 4.884 | 1.3585 |
| VASP | r2scan+rvv10 (charge -3) | 600 | Y5Ga10B16O48 | 9.812 | 1 | −797.17834 | 5.113 | 1.4413 |
| VASP | r2scan+rvv10 (charge -3) | 600 | Y5Ga10B16O48 | 9.812 | 1 | −797.41226 | 4.971 | 0.3250 |
| VASP | r2scan+rvv10 (charge -3) | 600 | Y5Ga10B16O48 | 9.812 | 1 | −797.39133 | 4.912 | 0.4902 |
| VASP | r2scan+rvv10 (charge -3) | 600 | Y5Ga10B16O48 | 9.812 | 1 | −797.42552 | 4.894 | 0.0893 |
| VASP | r2scan+rvv10 (charge -3) | 600 | Y5Ga10B16O48 | 9.812 | 1 | −797.04890 | 6.572 | 1.1897 |
| VASP | r2scan+rvv10 (charge -3) | 600 | Y5Ga10B16O48 | 9.812 | 1 | −797.20067 | 6.862 | 1.0304 |
| VASP | r2scan+rvv10 (charge -3) | 600 | Y5Ga10B16O48 | 9.812 | 1 | −797.34515 | 6.308 | 0.1391 |
| VASP | r2scan+rvv10 (charge -3) | 600 | Y5Ga10B16O48 | 9.812 | 1 | −792.44652 | 8.317 | 1.7669 |
| VASP | r2scan+rvv10 (charge -3) | 600 | Y5Ga10B16O48 | 9.812 | 1 | −792.65964 | 8.264 | 1.7437 |
| VASP | r2scan+rvv10 (charge -3) | 600 | Y5Ga10B16O48 | 9.812 | 1 | −792.88606 | 8.313 | 0.3913 |
| VASP | r2scan+rvv10 (charge -3) | 600 | Y5Ga10B16O48 | 9.812 | 1 | −792.89962 | 8.277 | 0.2991 |
| VASP | r2scan+rvv10 (charge -3) | 600 | Y5Ga10B16O48 | 9.812 | 1 | −792.92772 | 8.372 | 0.4130 |
| VASP | r2scan+rvv10 (charge -3) | 600 | Y5Ga10B16O48 | 9.812 | 1 | −792.58358 | 7.295 | 1.8205 |
| VASP | r2scan+rvv10 (charge -3) | 600 | Y5Ga10B16O48 | 9.812 | 1 | −793.06077 | 7.383 | 0.5610 |
| VASP | r2scan+rvv10 (charge -3) | 600 | Y5Ga10B16O48 | 9.812 | 1 | −792.99019 | 7.621 | 1.0410 |
| VASP | r2scan+rvv10 (charge -3) | 600 | Y5Ga10B16O48 | 9.812 | 1 | −793.11995 | 7.478 | 0.4308 |
| VASP | r2scan+rvv10 (charge -3) | 600 | Y5Ga10B16O48 | 9.812 | 1 | −793.13383 | 7.525 | 0.4094 |
| VASP | r2scan+rvv10 (charge -3) | 600 | Y5Ga10B16O48 | 9.812 | 1 | −793.11587 | 7.784 | 0.5086 |
| VASP | r2scan+rvv10 (charge -3) | 600 | Y5Ga10B16O48 | 9.812 | 1 | −793.14396 | 7.483 | 0.1120 |
| VASP | r2scan+rvv10 (charge -3) | 600 | Y5Ga10B16O48 | 9.812 | 1 | −791.80479 | 8.093 | 2.0542 |
| VASP | r2scan+rvv10 (charge -3) | 600 | Y5Ga10B16O48 | 9.812 | 1 | −792.25225 | 8.392 | 1.2273 |
| VASP | r2scan+rvv10 (charge -3) | 600 | Y5Ga10B16O48 | 9.812 | 1 | −792.36256 | 8.487 | 0.5704 |
| VASP | r2scan+rvv10 (charge -3) | 600 | Y5Ga10B16O48 | 9.812 | 1 | −792.38090 | 8.375 | 0.3199 |
| VASP | r2scan+rvv10 (charge -3) | 600 | Y5Ga10B16O48 | 9.812 | 1 | −792.39243 | 8.378 | 0.4150 |
| VASP | r2scan+rvv10 (charge -3) | 600 | Y5Ga10B16O48 | 9.812 | 1 | −792.21652 | 5.900 | 2.1772 |
| VASP | r2scan+rvv10 (charge -3) | 600 | Y5Ga10B16O48 | 9.812 | 1 | −792.52830 | 5.901 | 2.0795 |
| VASP | r2scan+rvv10 (charge -3) | 600 | Y5Ga10B16O48 | 9.812 | 1 | −792.74606 | 5.925 | 0.6131 |
| VASP | r2scan+rvv10 (charge -3) | 600 | Y5Ga10B16O48 | 9.812 | 1 | −792.77871 | 6.052 | 0.5170 |
| VASP | r2scan+rvv10 (charge -3) | 600 | Y5Ga10B16O48 | 9.812 | 1 | −792.80694 | 5.953 | 0.1071 |
| VASP | r2scan+rvv10 (charge -3) | 600 | Y5Ga10B16O48 | 9.812 | 1 | −792.82163 | 5.739 | 0.2142 |
| VASP | r2scan+rvv10 (charge -3) | 600 | Y5Ga10B16O48 | 9.812 | 1 | −791.48741 | 6.931 | 2.2889 |
| VASP | r2scan+rvv10 (charge -3) | 600 | Y5Ga10B16O48 | 9.812 | 1 | −792.10726 | 7.091 | 0.8921 |
| VASP | r2scan+rvv10 (charge -3) | 600 | Y5Ga10B16O48 | 9.812 | 1 | −792.11380 | 7.261 | 0.8921 |
| VASP | r2scan+rvv10 (charge -3) | 600 | Y5Ga10B16O48 | 9.812 | 1 | −792.20497 | 7.243 | 0.2035 |
| VASP | r2scan+rvv10 (charge -3) | 600 | Y5Ga10B16O48 | 9.812 | 1 | −792.23424 | 7.268 | 0.3837 |

Further known sources of error: the cell's limited size; a numerical error that none of the above covers.
